# A switching path for S1: MnSnN6O18

Its self-consistent runs, the preliminary ones and those for corrections included. Energies and band edges depend on the cutoff and k-points, and different programs and functionals share no zero
| Program | Functional | Cutoff (eV) | Cell | Å³/atom | k-points | Energy (eV) | Pressure (GPa) | Largest force (eV/Å) |
| --- | --- | --- | --- | --- | --- | --- | --- | --- |
| VASP | r2scan+rvv10 (spin) | 600 | Mn1Sn1N6O18 | 11.286 | 9 | −210.07794 | 0.005 | 0.0111 |
| VASP | r2scan+rvv10 (spin) | 600 | Mn1Sn1N6O18 | 11.301 | 9 | −210.07846 | 0.008 | 0.0049 |
| VASP | r2scan+rvv10 (spin) | 600 | Mn1Sn1N6O18 | 11.293 | 16 | −210.07759 | 0.013 | 0.0061 |
| VASP | r2scan+rvv10 (spin) | 600 | Mn1Sn1N6O18 | 13.057 | 8 | −211.51441 | −0.392 | 0.4967 |
| VASP | r2scan+rvv10 (spin) | 600 | Mn1Sn1N6O18 | 12.326 | 8 | −211.73223 | −0.003 | 0.0091 |
| VASP | r2scan+rvv10 (spin) | 600 | Mn1Sn1N6O18 | 12.326 | 16 | −211.73118 | −0.184 | 0.0086 |
| VASP | r2scan+rvv10 (spin) | 600 | Mn1Sn1N6O18 | 12.326 | 16 | −211.73118 | −0.201 | 0.0130 |
| VASP | r2scan+rvv10 (spin) | 600 | Mn1Sn1N6O18 | 12.326 | 14 | −211.73222 | −0.197 | 0.0103 |
| VASP | r2scan+rvv10 (spin) | 600 | Mn1Sn1N6O18 | 12.326 | 16 | −211.69142 | −0.101 | 0.6892 |
| VASP | r2scan+rvv10 (spin) | 600 | Mn1Sn1N6O18 | 12.320 | 16 | −211.36402 | 0.592 | 2.2575 |
| VASP | r2scan+rvv10 (spin) | 600 | Mn1Sn1N6O18 | 12.265 | 16 | −208.40748 | 6.626 | 8.6758 |
| VASP | r2scan+rvv10 (spin) | 600 | Mn1Sn1N6O18 | 12.082 | 16 | −200.51418 | 21.581 | 20.6134 |
| VASP | r2scan+rvv10 (spin) | 600 | Mn1Sn1N6O18 | 11.773 | 16 | −202.61584 | 22.021 | 19.5343 |
| VASP | r2scan+rvv10 (spin) | 600 | Mn1Sn1N6O18 | 11.334 | 16 | −212.96906 | −0.229 | 0.0353 |
| VASP | r2scan+rvv10 (spin) | 600 | Mn1Sn1N6O18 | 12.326 | 16 | −211.72201 | −0.174 | 0.3391 |
| VASP | r2scan+rvv10 (spin) | 600 | Mn1Sn1N6O18 | 12.325 | 16 | −211.64036 | 0.005 | 1.0549 |
| VASP | r2scan+rvv10 (spin) | 600 | Mn1Sn1N6O18 | 12.311 | 16 | −210.90194 | 1.568 | 3.6161 |
| VASP | r2scan+rvv10 (spin) | 600 | Mn1Sn1N6O18 | 12.189 | 16 | −204.51785 | 14.052 | 14.8475 |
| VASP | r2scan+rvv10 (spin) | 600 | Mn1Sn1N6O18 | 11.943 | 16 | −199.09570 | 25.444 | 23.0835 |
| VASP | r2scan+rvv10 (spin) | 600 | Mn1Sn1N6O18 | 11.570 | 16 | −209.30027 | 11.522 | 10.3574 |
| VASP | r2scan+rvv10 (spin) | 600 | Mn1Sn1N6O18 | 11.293 | 16 | −210.07758 | −0.178 | 0.0069 |
| VASP | r2scan+rvv10 (spin) | 600 | Mn1Sn1N6O18 | 11.293 | 12 | −210.07741 | −0.164 | 0.0051 |
| VASP | r2scan+rvv10 (spin) | 600 | Mn1Sn1N6O18 | 11.293 | 16 | −210.08243 | −0.161 | 0.2586 |
| VASP | r2scan+rvv10 (spin) | 600 | Mn1Sn1N6O18 | 11.294 | 16 | −210.12169 | −0.170 | 0.7691 |
| VASP | r2scan+rvv10 (spin) | 600 | Mn1Sn1N6O18 | 11.301 | 16 | −210.45996 | −0.240 | 2.1200 |
| VASP | r2scan+rvv10 (spin) | 600 | Mn1Sn1N6O18 | 11.321 | 16 | −211.41055 | −0.368 | 3.1357 |
| VASP | r2scan+rvv10 (spin) | 600 | Mn1Sn1N6O18 | 11.339 | 16 | −212.45482 | −0.503 | 2.4617 |
| VASP | r2scan+rvv10 (spin) | 600 | Mn1Sn1N6O18 | 11.334 | 16 | −212.96870 | −0.231 | 0.0353 |
